# A search for the first reaction for F1-1: NaCuAgAuO2

Its self-consistent runs, the preliminary ones and those for corrections included. Energies and band edges depend on the cutoff and k-points, and different programs and functionals share no zero
| Program | Functional | Cutoff (eV) | Cell | Å³/atom | k-points | Energy (eV) | Pressure (GPa) | Largest force (eV/Å) |
| --- | --- | --- | --- | --- | --- | --- | --- | --- |
| VASP | r2scan+rvv10 (spin) | 500 | Ag1Au1 | 17.604 | 24 | −68.32530 |  | 0.0000 |
| VASP | r2scan+rvv10 | 600 | Ag1Au1 | 17.096 | 60 | −68.33997 | −0.060 | 0.0000 |
| VASP | r2scan+rvv10 (spin) | 500 | Ag1Au1 | 17.096 | 120 | −68.32110 |  | 0.0000 |
| VASP | r2scan+rvv10 | 500 | Ag1Au1 | 17.096 | 120 | −68.32110 |  | 0.0000 |
| VASP | r2scan+rvv10 | 600 | Ag1Au1 | 17.096 | 275 | −68.34628 | −0.111 | 0.0000 |
| VASP | r2scan+rvv10 (spin) | 500 | Na1Cu1O2 | 11.529 | 36 | −30.13294 |  | 0.0152 |
| VASP | r2scan+rvv10 | 600 | Na1Cu1O2 | 11.053 | 36 | −30.13879 | −0.179 | 0.0189 |
| VASP | r2scan+rvv10 | 600 | Na1Cu1O2 | 11.053 | 164 | −30.13879 | −0.041 | 0.0183 |
| VASP | r2scan+rvv10 | 600 | Na1Cu1O2 | 11.053 | 134 | −30.13877 | −0.040 | 0.0180 |
| VASP | r2scan+rvv10 | 600 | C1O2 | 650.000 | 1 | −25.19197 | −0.000 | 0.0064 |
| VASP | r2scan+rvv10 | 600 | C1O2 | 650.000 | 1 | −25.19196 | −0.000 | 0.0066 |
| VASP | r2scan+rvv10 (spin) | 500 | C4O8 | 17.268 | 4 | −101.83379 |  | 0.3835 |
| VASP | r2scan+rvv10 | 600 | C4O8 | 13.412 | 4 | −102.13508 | −0.073 | 0.0234 |
| VASP | r2scan+rvv10 | 600 | C4O8 | 13.446 | 4 | −102.13466 | −0.009 | 0.0005 |
| VASP | r2scan+rvv10 | 600 | C4O8 | 13.446 | 15 | −102.13500 | −0.185 | 0.0004 |
| VASP | r2scan+rvv10 (spin) | 500 | C4O8 | 14.733 | 6 | −102.00402 |  | 0.3249 |
| VASP | r2scan+rvv10 | 600 | C4O8 | 13.441 | 4 | −102.13432 | −0.038 | 0.0099 |
| VASP | r2scan+rvv10 | 600 | C4O8 | 13.441 | 15 | −102.13514 | −0.208 | 0.0097 |
| VASP | r2scan+rvv10 (spin) | 500 | C2O4 | 14.759 | 18 | −50.96311 |  | 0.3321 |
| VASP | r2scan+rvv10 | 600 | C2O4 | 13.429 | 15 | −51.01568 | −0.078 | 0.0307 |
| VASP | r2scan+rvv10 | 600 | C2O4 | 13.429 | 60 | −51.01582 | −0.233 | 0.0301 |
| VASP | r2scan+rvv10 (spin) | 500 | Ag1Au3 | 17.686 | 10 | −167.12751 |  | 0.0000 |
| VASP | r2scan+rvv10 | 600 | Ag1Au3 | 17.173 | 10 | −167.26592 | −0.049 | 0.0000 |
| VASP | r2scan+rvv10 (spin) | 500 | Ag1Au3 | 17.173 | 28 | −167.25252 |  | 0.0000 |
| VASP | r2scan+rvv10 | 500 | Ag1Au3 | 17.173 | 28 | −167.25252 |  | 0.0000 |
| VASP | r2scan+rvv10 | 600 | Ag1Au3 | 17.173 | 70 | −167.28476 | −0.105 | 0.0000 |
| VASP | r2scan+rvv10 (spin) | 500 | Cu2O2 | 10.677 | 42 | −35.73753 |  | 0.0055 |
| VASP | r2scan+rvv10 (spin) | 600 | Cu2O2 | 10.638 | 57 | −35.72753 | −0.045 | 0.0028 |
| VASP | r2scan+rvv10 | 500 | Cu2O2 | 10.638 | 86 | −35.61277 |  | 0.0047 |
| VASP | r2scan+rvv10 (spin) | 500 | Cu2O2 | 10.638 | 86 | −35.73979 |  | 0.0046 |
| VASP | r2scan+rvv10 (spin) | 500 | Cu2O2 | 10.638 | 86 | −35.78829 |  | 0.0045 |
| VASP | r2scan+rvv10 (spin) | 500 | Cu4O4 | 10.638 | 48 | −71.57900 |  | 0.0021 |
| VASP | r2scan+rvv10 (spin) | 500 | Cu4O4 | 10.638 | 48 | −71.57279 |  | 0.0023 |
| VASP | r2scan+rvv10 (spin) | 500 | Cu4O4 | 10.638 | 50 | −71.60524 |  | 0.1669 |
| VASP | r2scan+rvv10 (spin) | 500 | Cu2O2 | 10.638 | 95 | −35.73916 |  | 0.0037 |
| VASP | r2scan+rvv10 (spin) | 500 | Cu8O8 | 10.638 | 24 | −143.19536 |  | 0.0030 |
| VASP | r2scan+rvv10 (spin) | 500 | Cu4O4 | 10.638 | 44 | −71.63940 |  | 0.0031 |
| VASP | r2scan+rvv10 (spin) | 500 | Cu2O2 | 10.638 | 88 | −35.73870 |  | 0.0046 |
| VASP | r2scan+rvv10 (spin) | 600 | Cu4O4 | 10.656 | 21 | −71.61367 | 0.122 | 0.0061 |
| VASP | r2scan+rvv10 | 600 | Cu2O2 | 10.626 | 57 | −35.60777 | −0.102 | 0.0118 |
| VASP | r2scan+rvv10 (spin) | 600 | Cu4O4 | 10.656 | 58 | −71.61336 | −0.113 | 0.0073 |
| VASP | r2scan+rvv10 | 600 | Cu2O2 | 10.626 | 694 | −35.60685 | −0.094 | 0.0124 |
| VASP | r2scan+rvv10 (spin) | 500 | Cu2Ag2O4 | 11.710 | 14 | −86.00576 |  | 0.5871 |
| VASP | r2scan+rvv10 (spin) | 600 | Cu2Ag2O4 | 11.553 | 16 | −86.07757 | −0.018 | 0.0036 |
| VASP | r2scan+rvv10 | 500 | Cu2Ag2O4 | 11.553 | 24 | −85.30689 |  | 0.0567 |
| VASP | r2scan+rvv10 (spin) | 500 | Cu2Ag2O4 | 11.553 | 24 | −86.06379 |  | 0.0244 |
| VASP | r2scan+rvv10 (spin) | 500 | Cu2Ag2O4 | 11.553 | 24 | −86.06379 |  | 0.0234 |
| VASP | r2scan+rvv10 (spin) | 500 | Cu4Ag4O8 | 11.553 | 36 | −171.87709 |  | 0.1162 |
| VASP | r2scan+rvv10 (spin) | 500 | Cu2Ag2O4 | 11.553 | 28 | −86.06062 |  | 0.0277 |
| VASP | r2scan+rvv10 (spin) | 500 | Cu2Ag2O4 | 11.553 | 24 | −86.08034 |  | 0.0201 |
| VASP | r2scan+rvv10 (spin) | 500 | Cu4Ag4O8 | 11.553 | 36 | −171.90227 |  | 0.1448 |
| VASP | r2scan+rvv10 (spin) | 600 | Cu2Ag2O4 | 11.553 | 28 | −86.08858 | −0.058 | 0.0144 |
| VASP | r2scan+rvv10 (spin) | 500 | Na4C2O6 | 11.237 | 13 | −90.43415 |  | 0.2611 |
| VASP | r2scan+rvv10 | 600 | Na4C2O6 | 10.916 | 9 | −90.47378 | −0.020 | 0.0208 |
| VASP | r2scan+rvv10 | 600 | Na4C2O6 | 10.916 | 55 | −90.47395 | −0.063 | 0.0201 |
| VASP | r2scan+rvv10 (spin) | 500 | Ag4Au3 | 17.611 | 16 | −224.06840 |  | 0.0350 |
| VASP | r2scan+rvv10 | 600 | Ag4Au3 | 17.110 | 21 | −223.78952 | 0.027 | 0.0051 |
| VASP | r2scan+rvv10 (spin) | 500 | Ag4Au3 | 17.110 | 47 | −223.76349 |  | 0.0635 |
| VASP | r2scan+rvv10 | 500 | Ag4Au3 | 17.110 | 47 | −223.76349 |  | 0.0605 |
| VASP | r2scan+rvv10 | 600 | Ag4Au3 | 17.110 | 83 | −223.83519 | −0.193 | 0.0642 |
| VASP | r2scan+rvv10 (spin) | 500 | Ag4Au6 | 17.627 | 8 | −371.96449 |  | 0.0350 |
| VASP | r2scan+rvv10 | 600 | Ag4Au6 | 17.082 | 12 | −372.35796 | 0.161 | 0.0030 |
| VASP | r2scan+rvv10 (spin) | 500 | Ag4Au6 | 17.082 | 28 | −372.26657 |  | 0.0187 |
| VASP | r2scan+rvv10 | 500 | Ag4Au6 | 17.082 | 28 | −372.26657 |  | 0.0211 |
| VASP | r2scan+rvv10 | 600 | Ag4Au6 | 17.082 | 44 | −372.32102 | 0.356 | 0.0327 |
| VASP | r2scan+rvv10 (spin) | 500 | Cu1Ag1O2 | 11.712 | 14 | −42.98773 |  | 0.6050 |
| VASP | r2scan+rvv10 (spin) | 600 | Cu1Ag1O2 | 11.553 | 28 | −43.03670 | −0.025 | 0.0043 |
| VASP | r2scan+rvv10 | 500 | Cu1Ag1O2 | 11.553 | 42 | −42.65648 |  | 0.0665 |
| VASP | r2scan+rvv10 (spin) | 500 | Cu1Ag1O2 | 11.553 | 42 | −43.02824 |  | 0.0163 |
| VASP | r2scan+rvv10 (spin) | 500 | Cu1Ag1O2 | 11.553 | 42 | −43.02824 |  | 0.0162 |
| VASP | r2scan+rvv10 (spin) | 500 | Cu2Ag2O4 | 11.553 | 64 | −85.93451 |  | 0.1503 |
| VASP | r2scan+rvv10 (spin) | 500 | Cu1Ag1O2 | 11.553 | 48 | −43.02936 |  | 0.0191 |
| VASP | r2scan+rvv10 (spin) | 500 | Cu2Ag2O4 | 11.553 | 64 | −85.93451 |  | 0.1511 |
| VASP | r2scan+rvv10 (spin) | 500 | Cu2Ag2O4 | 11.553 | 21 | −86.07677 |  | 0.0076 |
| VASP | r2scan+rvv10 (spin) | 500 | Cu2Ag2O4 | 11.553 | 57 | −85.94865 |  | 0.1023 |
| VASP | r2scan+rvv10 (spin) | 600 | Cu2Ag2O4 | 11.553 | 28 | −86.08661 | −0.068 | 0.0125 |
| VASP | r2scan+rvv10 (spin) | 500 | Na4O8Au4 | 13.176 | 11 | −271.80867 |  | 0.1314 |
| VASP | r2scan+rvv10 | 600 | Na4O8Au4 | 12.896 | 8 | −271.83269 | 0.053 | 0.0141 |
| VASP | r2scan+rvv10 | 600 | Na4O8Au4 | 12.896 | 40 | −271.84094 | 0.100 | 0.0177 |
| VASP | r2scan+rvv10 (spin) | 500 | O6Cu5Na1 | 10.673 | 15 | −101.66354 |  | 0.2065 |
| VASP | r2scan+rvv10 (spin) | 600 | O6Cu5Na1 | 10.521 | 21 | −101.65728 | −0.208 | 0.0241 |
| VASP | r2scan+rvv10 | 500 | O6Cu5Na1 | 10.521 | 39 | −101.52733 |  | 0.3139 |
| VASP | r2scan+rvv10 (spin) | 500 | O6Cu5Na1 | 10.521 | 39 | −101.69761 |  | 0.0374 |
| VASP | r2scan+rvv10 (spin) | 500 | O6Cu5Na1 | 10.521 | 39 | −101.77642 |  | 0.2677 |
| VASP | r2scan+rvv10 (spin) | 500 | O6Cu5Na1 | 10.521 | 39 | −101.72303 |  | 0.1696 |
| VASP | r2scan+rvv10 (spin) | 500 | O6Cu5Na1 | 10.521 | 39 | −101.80940 |  | 0.1068 |
| VASP | r2scan+rvv10 (spin) | 500 | O12Cu10Na2 | 10.521 | 21 | −203.59361 |  | 0.1436 |
| VASP | r2scan+rvv10 (spin) | 500 | O12Cu10Na2 | 10.521 | 21 | −203.63420 |  | 0.3627 |
| VASP | r2scan+rvv10 (spin) | 500 | O6Cu5Na1 | 10.521 | 39 | −101.69761 |  | 0.0432 |
| VASP | r2scan+rvv10 (spin) | 600 | O12Cu10Na2 | 10.554 | 12 | −203.63617 | 0.109 | 0.0232 |
| VASP | r2scan+rvv10 (spin) | 600 | O12Cu10Na2 | 10.554 | 55 | −203.63821 | 0.042 | 0.0572 |
| VASP | r2scan+rvv10 (spin) | 500 | Ag3Au4 | 17.640 | 16 | −254.74252 |  | 0.0457 |
| VASP | r2scan+rvv10 | 600 | Ag3Au4 | 17.136 | 21 | −254.45115 | −0.026 | 0.0045 |
| VASP | r2scan+rvv10 (spin) | 500 | Ag3Au4 | 17.136 | 47 | −254.42826 |  | 0.0563 |
| VASP | r2scan+rvv10 | 500 | Ag3Au4 | 17.136 | 47 | −254.42827 |  | 0.0562 |
| VASP | r2scan+rvv10 | 600 | Ag3Au4 | 17.136 | 83 | −254.48551 | −0.062 | 0.0377 |
| VASP | r2scan+rvv10 (spin) | 500 | Ag3Au5 | 17.645 | 14 | −303.97138 |  | 0.0165 |
| VASP | r2scan+rvv10 | 600 | Ag3Au5 | 17.127 | 16 | −303.95801 | −0.041 | 0.0037 |
| VASP | r2scan+rvv10 (spin) | 500 | Ag3Au5 | 17.127 | 39 | −303.90456 |  | 0.0199 |
| VASP | r2scan+rvv10 | 500 | Ag3Au5 | 17.127 | 39 | −303.90456 |  | 0.0188 |
| VASP | r2scan+rvv10 | 600 | Ag3Au5 | 17.127 | 72 | −303.98056 | 0.031 | 0.0155 |
